# The linear electro-optic effect: Y2Si3Se3F30, polymorph F2

The nominal charges in Y2Si3Se3F30 are Y +3, Si +4, Se +4 and F -1.

The state of this polymorph that was run is F2-1.

The modes are from r²SCAN+rVV10, and the response to a field from r²SCAN, in our DFT code.

A field changes the inverse of ε∞ by r times the field, which is the linear electro-optic effect. In a field too fast for the crystal to change its shape, r has two parts. The electrons' is −4d/n⁴ along a principal axis, from the second-harmonic tensor d that was calculated with the piezoelectricity. In pm/V, with the light's pairs xx, yy, zz, yz, xz and xy as rows and the field along x, y and z as columns, it is:

```
-0.696  -0.132  -0.194
-0.246  -0.312  -0.152
 0.026  -0.229  -0.469
-0.028  -0.156  -0.228
-0.198  -0.032   0.022
-0.129  -0.257  -0.029
```

The ions' part comes from modes that both carry a dipole p and have a Raman tensor R. A field E moves the mode by p·E/ω², which changes ε∞ by 4πR/V times that. The dipoles and tensors are those calculated for the infrared and Raman spectra. Each mode gives the following to r₁₁, the largest entry of the whole, and to its own largest entry, in pm/V:

| cm⁻¹ | Symmetry | Size of p (e/√amu) | Size of R (Å²/√amu) | To r₁₁ | Its largest |
| --- | --- | --- | --- | --- | --- |
| 32.4 | A | 0.0299 | 0.147 | -0.4885 | 0.4885 |
| 38.5 | A | 0.0216 | 0.155 | -0.0839 | 0.1432 |
| 42.6 | A | 0.0174 | 0.200 | -0.1176 | 0.1176 |
| 47.2 | A | 0.0480 | 0.199 | -0.2887 | 0.3547 |
| 55.1 | A | 0.0775 | 0.206 | -0.0711 | 0.4239 |
| 58.4 | A | 0.0573 | 0.200 | -0.0399 | 0.2312 |
| 61.7 | A | 0.0521 | 0.185 | -0.1741 | 0.1741 |
| 63.9 | A | 0.0354 | 0.142 | -0.1338 | 0.1338 |
| 67.4 | A | 0.0434 | 0.173 | -0.0665 | 0.1709 |
| 75.0 | A | 0.0743 | 0.137 | -0.1296 | 0.1296 |
| 77.7 | A | 0.0566 | 0.260 | 0.0165 | 0.1870 |
| 79.5 | A | 0.0398 | 0.162 | -0.0007 | 0.0796 |
| 81.9 | A | 0.0309 | 0.109 | -0.0222 | 0.0232 |
| 89.8 | A | 0.0289 | 0.170 | 0.0030 | 0.0516 |
| 101.4 | A | 0.0892 | 0.128 | 0.0112 | 0.0696 |
| 103.5 | A | 0.0196 | 0.240 | -0.0109 | 0.0275 |
| 104.9 | A | 0.0648 | 0.341 | -0.1247 | 0.1738 |
| 108.0 | A | 0.0722 | 0.191 | 0.0079 | 0.0951 |
| 112.7 | A | 0.0902 | 0.164 | -0.0993 | 0.0993 |
| 117.9 | A | 0.0398 | 0.187 | 0.0042 | 0.0449 |
| 118.3 | A | 0.0754 | 0.213 | -0.0993 | 0.1004 |
| 124.6 | A | 0.0836 | 0.217 | -0.0074 | 0.0883 |
| 128.3 | A | 0.0678 | 0.258 | -0.0145 | 0.0638 |
| 130.7 | A | 0.0949 | 0.410 | -0.2319 | 0.2319 |
| 135.1 | A | 0.0744 | 0.217 | -0.0344 | 0.0931 |
| 138.4 | A | 0.0526 | 0.177 | -0.0060 | 0.0278 |
| 141.2 | A | 0.0745 | 0.196 | -0.0349 | 0.0614 |
| 145.8 | A | 0.2218 | 0.207 | -0.0519 | 0.1161 |
| 149.7 | A | 0.1253 | 0.208 | -0.0007 | 0.0606 |
| 157.2 | A | 0.0938 | 0.204 | 0.0119 | 0.0445 |
| 162.0 | A | 0.1687 | 0.179 | 0.0166 | 0.0597 |
| 167.1 | A | 0.1377 | 0.244 | 0.0675 | 0.0675 |
| 169.6 | A | 0.2500 | 0.204 | -0.0042 | 0.1117 |
| 175.9 | A | 0.1595 | 0.199 | -0.0062 | 0.0917 |
| 179.3 | A | 0.2023 | 0.167 | -0.0426 | 0.0563 |
| 193.6 | A | 0.1009 | 0.285 | 0.0139 | 0.0607 |
| 199.0 | A | 0.2122 | 0.267 | -0.0573 | 0.0805 |
| 203.5 | A | 0.3657 | 0.224 | 0.0201 | 0.1060 |
| 208.7 | A | 0.4923 | 0.177 | 0.0808 | 0.1665 |
| 214.3 | A | 0.0533 | 0.137 | -0.0058 | 0.0134 |
| 221.0 | A | 0.3630 | 0.386 | 0.0178 | 0.1991 |
| 226.5 | A | 0.4858 | 0.278 | -0.0495 | 0.1605 |
| 237.5 | A | 0.2506 | 0.247 | -0.1083 | 0.1083 |
| 241.2 | A | 0.3450 | 0.348 | -0.0364 | 0.1709 |
| 253.6 | A | 0.3888 | 0.337 | 0.0293 | 0.1456 |
| 261.5 | A | 0.1522 | 0.306 | -0.0347 | 0.0655 |
| 263.3 | A | 0.2466 | 0.255 | -0.0078 | 0.0704 |
| 269.2 | A | 0.1452 | 0.259 | -0.0151 | 0.0352 |
| 270.0 | A | 0.1509 | 0.182 | -0.0106 | 0.0279 |
| 274.4 | A | 0.2935 | 0.310 | -0.0205 | 0.0684 |
| 280.8 | A | 0.3812 | 0.300 | -0.0127 | 0.1489 |
| 285.9 | A | 0.2451 | 0.100 | 0.0069 | 0.0265 |
| 292.7 | A | 0.1560 | 0.244 | -0.0071 | 0.0257 |
| 297.7 | A | 0.1784 | 0.126 | -0.0158 | 0.0230 |
| 302.1 | A | 0.0508 | 0.327 | -0.0069 | 0.0109 |
| 306.0 | A | 0.7712 | 0.482 | -0.1029 | 0.4213 |
| 318.8 | A | 0.0597 | 0.505 | 0.0015 | 0.0350 |
| 324.8 | A | 0.4083 | 0.421 | -0.0884 | 0.0884 |
| 328.1 | A | 0.1489 | 0.416 | -0.0143 | 0.0503 |
| 329.9 | A | 0.4325 | 0.434 | -0.1138 | 0.1183 |
| 335.9 | A | 0.1921 | 1.066 | -0.2294 | 0.2294 |
| 337.4 | A | 0.3219 | 0.219 | 0.0001 | 0.0814 |
| 343.2 | A | 0.4500 | 0.612 | -0.0037 | 0.1776 |
| 356.5 | A | 0.2596 | 0.566 | 0.0038 | 0.1471 |
| 363.0 | A | 0.3992 | 0.580 | -0.0624 | 0.1223 |
| 367.6 | A | 0.2797 | 0.258 | -0.0066 | 0.0521 |
| 370.5 | A | 0.2835 | 0.425 | -0.0025 | 0.0728 |
| 375.8 | A | 0.2752 | 0.573 | -0.0064 | 0.0719 |
| 381.0 | A | 0.2452 | 0.449 | 0.0170 | 0.0582 |
| 383.6 | A | 0.1237 | 0.614 | -0.0271 | 0.0467 |
| 385.4 | A | 0.3242 | 0.580 | -0.0036 | 0.0871 |
| 387.8 | A | 0.1086 | 0.122 | -0.0001 | 0.0050 |
| 390.4 | A | 0.1651 | 0.678 | 0.0015 | 0.0946 |
| 393.2 | A | 0.0756 | 0.612 | -0.0115 | 0.0228 |
| 401.0 | A | 0.4653 | 0.373 | -0.0067 | 0.0677 |
| 405.9 | A | 0.3440 | 0.350 | 0.0025 | 0.0498 |
| 412.2 | A | 0.1955 | 0.287 | 0.0026 | 0.0330 |
| 426.3 | A | 0.0310 | 0.380 | -0.0037 | 0.0042 |
| 433.4 | A | 0.1382 | 0.298 | -0.0128 | 0.0130 |
| 449.0 | A | 0.2502 | 0.380 | 0.0007 | 0.0467 |
| 470.0 | A | 0.0903 | 0.298 | -0.0036 | 0.0103 |
| 472.5 | A | 0.4299 | 0.236 | -0.0008 | 0.0325 |
| 485.4 | A | 0.1465 | 0.341 | 0.0078 | 0.0222 |
| 490.6 | A | 0.3787 | 0.182 | 0.0095 | 0.0163 |
| 498.4 | A | 0.2632 | 0.200 | -0.0007 | 0.0121 |
| 505.8 | A | 0.0456 | 0.523 | -0.0007 | 0.0105 |
| 507.1 | A | 0.1223 | 0.295 | 0.0003 | 0.0147 |
| 514.6 | A | 0.1274 | 0.618 | -0.0001 | 0.0244 |
| 528.4 | A | 0.0511 | 0.366 | 0.0017 | 0.0062 |
| 558.0 | A | 0.1850 | 0.455 | 0.0008 | 0.0233 |
| 614.6 | A | 0.5941 | 1.511 | -0.0003 | 0.2185 |
| 629.0 | A | 0.5305 | 0.954 | -0.0313 | 0.0658 |
| 655.3 | A | 0.5572 | 1.455 | -0.0265 | 0.1292 |
| 663.6 | A | 0.7586 | 1.167 | 0.0048 | 0.1775 |
| 670.5 | A | 0.4049 | 0.990 | -0.0011 | 0.0636 |
| 672.9 | A | 0.7849 | 1.353 | -0.0054 | 0.1868 |
| 685.7 | A | 0.2864 | 1.416 | -0.0457 | 0.0627 |
| 693.7 | A | 0.8720 | 1.169 | -0.0095 | 0.1919 |
| 699.2 | A | 0.4839 | 1.256 | -0.1022 | 0.1058 |
| 706.6 | A | 0.5575 | 1.068 | -0.0540 | 0.1075 |
| 714.2 | A | 0.2117 | 1.739 | -0.0257 | 0.0511 |
| 723.3 | A | 0.7939 | 0.692 | 0.0639 | 0.1015 |
| 727.8 | A | 0.3418 | 1.756 | 0.0777 | 0.0860 |
| 737.0 | A | 0.2969 | 2.123 | 0.0373 | 0.0959 |
| 739.1 | A | 0.7335 | 2.755 | -0.2332 | 0.3581 |
| 772.5 | A | 0.4970 | 0.729 | -0.0054 | 0.0461 |
| 786.3 | A | 0.1124 | 1.182 | 0.0001 | 0.0159 |
| 793.4 | A | 0.7007 | 0.454 | 0.0062 | 0.0407 |
| 975.3 | A | 0.5966 | 0.593 | -0.0084 | 0.0189 |
| 1013.6 | A | 0.5909 | 0.420 | 0.0000 | 0.0140 |
| 1034.2 | A | 0.5360 | 0.423 | -0.0061 | 0.0130 |

Together with the electrons' part, the tensor at zero strain is:

```
-4.179  -0.507   0.753
-0.531  -1.126  -0.394
 0.759  -0.756  -1.451
 0.101  -0.472  -0.644
-0.335  -0.577  -0.037
-1.133  -1.190   0.274
```

So r₁₁ is -0.696 from the electrons plus -3.483 from the ions, or -4.179 pm/V. The bound on d gives an error of 0.063, an error of 0.781 Å² in each atom's Raman slopes 1.153, the tests of the frequencies 0.006 and the error of ε∞ 0.000, which is 1.155 in quadrature. A slow field also strains the crystal, which adds a part that isn't included. The light's frequency is taken as zero.

The error bars are numerical, and rounded up. They leave out the functional's own error, which is usually the larger, and all effects of temperature.
